# Excerpts of the DFT runs: Mn2Si3S9O

Calculated with VASP (r²SCAN+rVV10).

The nominal charges in Mn2Si3S9O are Mn +4, Si +4, S -2 and O -2.

VASP, the last line of OSZICAR for every state that had DFT:
polymorph S473, state S473, 15 atoms: 1 F= -.14815828E+03 E0= -.14815825E+03  d E =-.555025E-04  mag=     8.0004
    E0 / atoms = -148.15825 / 15 = -9.87722 eV
polymorph F1, state F1-1, 15 atoms: 1 F= -.14794685E+03 E0= -.14794685E+03  d E =-.191947E-15  mag=     9.9999
    E0 / atoms = -147.94685 / 15 = -9.86312 eV
polymorph F2, state F2-1, 30 atoms: 1 F= -.29561333E+03 E0= -.29561333E+03  d E =-.235921E-65  mag=    19.9995
    E0 / atoms = -295.61333 / 30 = -9.85378 eV
polymorph F3, state F3-1, 60 atoms: 1 F= -.59120949E+03 E0= -.59120949E+03  d E =-.680388E-22  mag=    40.0006
    E0 / atoms = -591.20949 / 60 = -9.85349 eV
polymorph S16, state S16, 30 atoms: 1 F= -.29546029E+03 E0= -.29546029E+03  d E =-.522241E-11  mag=    19.9979
    E0 / atoms = -295.46029 / 30 = -9.84868 eV
polymorph F3-2, state F3-2, 60 atoms: 1 F= -.59088786E+03 E0= -.59088786E+03  d E =-.131090E-13  mag=    39.9992
    E0 / atoms = -590.88786 / 60 = -9.84813 eV
polymorph S242, state S242, 15 atoms: 1 F= -.14745929E+03 E0= -.14745929E+03  d E =-.821610E-39  mag=    10.0004
    E0 / atoms = -147.45929 / 15 = -9.83062 eV
polymorph F1, state F1-SQS, 60 atoms: 1 F= -.58744561E+03 E0= -.58744561E+03  d E =-.292862E-50  mag=    40.0013
    E0 / atoms = -587.44561 / 60 = -9.79076 eV
The same for the competing phases that are in no reaction up to 1200 K:
S2Si (a lone molecule), 3 atoms: 1 F= -.23494124E+02 E0= -.23494124E+02  d E =-.866881E-19
    E0 / atoms = -23.49412 / 3 = -7.83137 eV

VASP's OSZICAR for state S473:
       N       E                     dE             d eps       ncg     rms          rms(c)
DAV:   1     0.868727089441E+03    0.86873E+03   -0.52384E+04 14416   0.160E+03
DAV:   2    -0.830210189451E+02   -0.95175E+03   -0.88924E+03 15448   0.669E+02
DAV:   3    -0.183789081340E+03   -0.10077E+03   -0.97615E+02 16848   0.211E+02
DAV:   4    -0.188313621783E+03   -0.45245E+01   -0.43194E+01 15888   0.398E+01
DAV:   5    -0.188602286905E+03   -0.28867E+00   -0.27783E+00 16616   0.112E+01
DAV:   6    -0.188632156770E+03   -0.29870E-01   -0.29135E-01 15672   0.236E+00    0.372E+01
DAV:   7    -0.148593813193E+03    0.40038E+02   -0.10360E+02 14960   0.142E+02    0.222E+01
DAV:   8    -0.147364871242E+03    0.12289E+01   -0.17204E+01 16008   0.113E+02    0.160E+01
DAV:   9    -0.147336014490E+03    0.28857E-01   -0.21412E+00 16048   0.157E+01    0.139E+01
DAV:  10    -0.147870548602E+03   -0.53453E+00   -0.75071E-01 16288   0.203E+01    0.101E+01
DAV:  11    -0.148062050401E+03   -0.19150E+00   -0.25673E+00 16304   0.289E+01    0.574E+00
DAV:  12    -0.148070424689E+03   -0.83743E-02   -0.68903E-01 14600   0.210E+01    0.420E+00
DAV:  13    -0.148151906244E+03   -0.81482E-01   -0.35260E-01 16032   0.141E+01    0.210E+00
DAV:  14    -0.148157206737E+03   -0.53005E-02   -0.91245E-02 16104   0.590E+00    0.988E-01
DAV:  15    -0.148158958261E+03   -0.17515E-02   -0.24895E-02 16280   0.278E+00    0.354E-01
DAV:  16    -0.148158537831E+03    0.42043E-03   -0.83748E-03 16576   0.143E+00    0.276E-01
DAV:  17    -0.148158499825E+03    0.38005E-04   -0.29263E-03 15304   0.792E-01    0.108E-01
DAV:  18    -0.148158368315E+03    0.13151E-03   -0.65604E-04 15200   0.264E-01    0.616E-02
DAV:  19    -0.148158319222E+03    0.49093E-04   -0.33264E-04 15664   0.349E-01    0.664E-02
DAV:  20    -0.148158295893E+03    0.23330E-04   -0.11817E-04 14456   0.111E-01    0.310E-02
DAV:  21    -0.148158283581E+03    0.12311E-04   -0.35948E-05 11856   0.783E-02    0.133E-02
DAV:  22    -0.148158282122E+03    0.14589E-05   -0.43967E-05 10928   0.581E-02
   1 F= -.14815828E+03 E0= -.14815825E+03  d E =-.555025E-04  mag=     8.0004

VASP's OUTCAR for state S473, positions and forces, with the atoms in the order O Si Si Si S S S S S S S S S Mn Mn:
 POSITION                                       TOTAL-FORCE (eV/Angst)
 -----------------------------------------------------------------------------------
      6.86994      1.67833      3.99735        -0.026895      0.000000      0.014007
     11.17081      1.67833      6.11730        -0.000755     -0.000000     -0.003860
      5.50417      1.67833      4.88354         0.009225      0.000000      0.003258
      8.49587      1.67833      3.93232         0.005137      0.000000      0.006660
      9.18717      0.00000      2.80376         0.002307     -0.000000     -0.005539
     12.43710      0.00000      1.01588         0.009148      0.000000      0.016580
      9.05005      1.67833      5.97714         0.005836     -0.000000     -0.010131
      0.86489     -0.00000      0.23900        -0.027560     -0.000000     -0.026586
     12.24129      1.67833      4.29918         0.006867     -0.000000     -0.015118
      3.96448      1.67833      3.42063        -0.021656     -0.000000     -0.003067
      0.83337      1.67833      3.32047         0.013479      0.000000      0.030576
      5.46037      0.00000      6.22346         0.001834      0.000000      0.003177
      2.85941     -0.00000      0.03097         0.031572     -0.000000     -0.030717
     13.87984      0.00000      5.01351         0.006271      0.000000      0.023178
      2.33006     -0.00000      3.93901        -0.014807     -0.000000     -0.002417
 -----------------------------------------------------------------------------------
    total drift:                               -0.000056     -0.000145      0.004722
